# Tests for magnetic moments: KAsPo3

The nominal charges in KAsPo3 are K +1, As +5 and Po -2.

Our DFT code, spin-polarised r²SCAN, polymorph S227, seeded moments: parallel (some lines and columns)
Crystal: 20 atoms, lattice volume = 776.417 Å³
Starting moments: Σ|m| = 20 μB on 20 of 20 sites
SCF iter   1: F=-228468.464814 eV  dr2=3.48e1  M=0.494 μB ∫|m|=0.984 μB
SCF iter   2: F=-228487.272530 eV  dr2=8.50e0  M=0.000 μB ∫|m|=0.637 μB
SCF iter  10: F=-228491.885139 eV  dr2=7.49e-5  M=0.000 μB ∫|m|=0.014 μB
SCF iter  18: F=-228491.885160 eV  dr2=1.55e-10  M=0.000 μB ∫|m|=0.000 μB
SCF converged after 18 iterations
Magnetization: 0.0000 μB (192.0000 up, 192.0000 down)
Absolute magnetization: 0.0003 μB (∫|ρ↑−ρ↓|, with the PAW one-centre terms)
E sigma→0 (E₀):  -228491.885160 eV

Our DFT code, spin-polarised r²SCAN, polymorph S227, seeded moments: opposed 1 (some lines and columns)
Crystal: 20 atoms, lattice volume = 776.417 Å³
Starting moments: Σ|m| = 20 μB on 20 of 20 sites
SCF iter   1: F=-228469.500555 eV  dr2=3.37e1  M=0.068 μB ∫|m|=1.730 μB
SCF iter   2: F=-228487.063034 eV  dr2=8.69e0  M=0.000 μB ∫|m|=1.493 μB
SCF iter  11: F=-228491.884972 eV  dr2=1.34e-5  M=0.000 μB ∫|m|=0.081 μB
SCF iter  20: F=-228491.885160 eV  dr2=5.50e-11  M=0.000 μB ∫|m|=0.000 μB
SCF converged after 20 iterations
Magnetization: 0.0000 μB (192.0000 up, 192.0000 down)
Absolute magnetization: 0.0001 μB (∫|ρ↑−ρ↓|, with the PAW one-centre terms)
E sigma→0 (E₀):  -228491.885160 eV

Our DFT code, spin-polarised r²SCAN, polymorph S227, seeded moments: opposed 2 (some lines and columns)
Crystal: 20 atoms, lattice volume = 776.417 Å³
Starting moments: Σ|m| = 20 μB on 20 of 20 sites
SCF iter   1: F=-228469.429439 eV  dr2=3.38e1  M=-0.017 μB ∫|m|=1.666 μB
SCF iter   2: F=-228487.050106 eV  dr2=8.72e0  M=0.000 μB ∫|m|=1.384 μB
SCF iter  11: F=-228491.885006 eV  dr2=1.22e-5  M=0.000 μB ∫|m|=0.070 μB
SCF iter  20: F=-228491.885160 eV  dr2=3.98e-11  M=0.000 μB ∫|m|=0.000 μB
SCF converged after 20 iterations
Magnetization: 0.0000 μB (192.0000 up, 192.0000 down)
Absolute magnetization: 0.0001 μB (∫|ρ↑−ρ↓|, with the PAW one-centre terms)
E sigma→0 (E₀):  -228491.885160 eV

Our DFT code, spin-polarised r²SCAN, polymorph S37 (state S15), seeded moments: parallel (some lines and columns)
Crystal: 10 atoms, lattice volume = 381.291 Å³
Starting moments: Σ|m| = 10 μB on 10 of 10 sites
SCF iter   1: F=-114236.107423 eV  dr2=1.50e1  M=0.169 μB ∫|m|=0.467 μB
SCF iter   2: F=-114241.644348 eV  dr2=6.84e0  M=0.000 μB ∫|m|=0.315 μB
SCF iter  10: F=-114245.684924 eV  dr2=2.13e-5  M=0.000 μB ∫|m|=0.012 μB
SCF iter  18: F=-114245.684939 eV  dr2=3.61e-11  M=0.000 μB ∫|m|=0.000 μB
SCF converged after 18 iterations
Magnetization: 0.0000 μB (96.0000 up, 96.0000 down)
Absolute magnetization: 0.0001 μB (∫|ρ↑−ρ↓|, with the PAW one-centre terms)
E sigma→0 (E₀):  -114245.684930 eV

Our DFT code, spin-polarised r²SCAN, polymorph S37 (state S15), seeded moments: opposed 1 (some lines and columns)
Crystal: 10 atoms, lattice volume = 381.291 Å³
Starting moments: Σ|m| = 10 μB on 10 of 10 sites
SCF iter   1: F=-114236.425990 eV  dr2=1.47e1  M=-0.000 μB ∫|m|=0.966 μB
SCF iter   2: F=-114243.508598 eV  dr2=4.07e0  M=-0.000 μB ∫|m|=0.859 μB
SCF iter  12: F=-114245.684881 eV  dr2=7.90e-7  M=-0.000 μB ∫|m|=0.036 μB
SCF iter  22: F=-114245.684939 eV  dr2=4.78e-12  M=-0.000 μB ∫|m|=0.000 μB
SCF converged after 22 iterations
Magnetization: -0.0000 μB (96.0000 up, 96.0000 down)
Absolute magnetization: 0.0001 μB (∫|ρ↑−ρ↓|, with the PAW one-centre terms)
E sigma→0 (E₀):  -114245.684930 eV

Our DFT code, spin-polarised r²SCAN, polymorph S37 (state S15), seeded moments: opposed 2 (some lines and columns)
Crystal: 10 atoms, lattice volume = 381.291 Å³
Starting moments: Σ|m| = 10 μB on 10 of 10 sites
SCF iter   1: F=-114236.305017 eV  dr2=1.48e1  M=-0.000 μB ∫|m|=0.835 μB
SCF iter   2: F=-114243.517987 eV  dr2=4.07e0  M=0.000 μB ∫|m|=0.677 μB
SCF iter  11: F=-114245.684878 eV  dr2=2.68e-6  M=0.000 μB ∫|m|=0.031 μB
SCF iter  21: F=-114245.684939 eV  dr2=1.41e-11  M=0.000 μB ∫|m|=0.000 μB
SCF converged after 21 iterations
Magnetization: 0.0000 μB (96.0000 up, 96.0000 down)
Absolute magnetization: 0.0001 μB (∫|ρ↑−ρ↓|, with the PAW one-centre terms)
E sigma→0 (E₀):  -114245.684930 eV

Our DFT code, spin-polarised r²SCAN, polymorph S55, seeded moments: parallel (some lines and columns)
Crystal: 20 atoms, lattice volume = 781.258 Å³
Starting moments: Σ|m| = 20 μB on 20 of 20 sites
SCF iter   1: F=-228477.051074 eV  dr2=2.32e1  M=0.599 μB ∫|m|=1.029 μB
SCF iter   2: F=-228484.895818 eV  dr2=1.11e1  M=0.500 μB ∫|m|=0.847 μB
SCF iter  10: F=-228491.271131 eV  dr2=1.39e-4  M=0.023 μB ∫|m|=0.052 μB
SCF iter  19: F=-228491.271241 eV  dr2=2.02e-10  M=0.000 μB ∫|m|=0.000 μB
SCF converged after 19 iterations
Magnetization: 0.0001 μB (192.0000 up, 192.0000 down)
Absolute magnetization: 0.0005 μB (∫|ρ↑−ρ↓|, with the PAW one-centre terms)
E sigma→0 (E₀):  -228491.268921 eV

Our DFT code, spin-polarised r²SCAN, polymorph S55, seeded moments: opposed 1 (some lines and columns)
Crystal: 20 atoms, lattice volume = 781.258 Å³
Starting moments: Σ|m| = 20 μB on 20 of 20 sites
SCF iter   1: F=-228476.938518 eV  dr2=2.32e1  M=0.046 μB ∫|m|=1.777 μB
SCF iter   2: F=-228487.906219 eV  dr2=6.61e0  M=0.177 μB ∫|m|=1.585 μB
SCF iter  10: F=-228491.270596 eV  dr2=1.58e-4  M=0.015 μB ∫|m|=0.107 μB
SCF iter  19: F=-228491.271241 eV  dr2=3.20e-11  M=0.000 μB ∫|m|=0.001 μB
SCF converged after 19 iterations
Magnetization: 0.0001 μB (192.0000 up, 192.0000 down)
Absolute magnetization: 0.0005 μB (∫|ρ↑−ρ↓|, with the PAW one-centre terms)
E sigma→0 (E₀):  -228491.268922 eV

Our DFT code, spin-polarised r²SCAN, polymorph S55, seeded moments: opposed 2 (some lines and columns)
Crystal: 20 atoms, lattice volume = 781.258 Å³
Starting moments: Σ|m| = 20 μB on 20 of 20 sites
SCF iter   1: F=-228476.880741 eV  dr2=2.33e1  M=0.005 μB ∫|m|=1.712 μB
SCF iter   2: F=-228487.912723 eV  dr2=6.60e0  M=0.079 μB ∫|m|=1.465 μB
SCF iter  10: F=-228491.270601 eV  dr2=2.79e-5  M=0.001 μB ∫|m|=0.156 μB
SCF iter  19: F=-228491.271241 eV  dr2=5.28e-11  M=0.000 μB ∫|m|=0.000 μB
SCF converged after 19 iterations
Magnetization: 0.0000 μB (192.0000 up, 192.0000 down)
Absolute magnetization: 0.0003 μB (∫|ρ↑−ρ↓|, with the PAW one-centre terms)
E sigma→0 (E₀):  -228491.268922 eV

Fixed total moments in r²SCAN, polymorph S55
M (μB a cell)  E (eV)         above M = 0 (meV a cell)
0.5            -228491.25341  15.51
1.0            -228491.16252  106.40
2.0            -228490.82887  440.05
4.0            -228489.93074  1338.18
8.0            -228487.21826  4050.66

Fixed total moments in r²SCAN, polymorph S10. The parallel start kept small moments, so its end isn't the state with M = 0
M (μB a cell)  E (eV)         above that end (meV a cell)
0.75           -342736.65647  6.63
1.5            -342736.65787  5.23
3.0            -342736.58443  78.67
6.0            -342736.37821  284.89
12.0           -342731.46265  5200.45

Our DFT code, spin-polarised r²SCAN, polymorph S111, seeded moments: parallel (some lines and columns)
Crystal: 10 atoms, lattice volume = 366.145 Å³
Starting moments: Σ|m| = 10 μB on 10 of 10 sites
SCF iter   1: F=-114232.623669 eV  dr2=1.87e1  M=0.497 μB ∫|m|=0.636 μB
SCF iter   2: F=-114238.888677 eV  dr2=1.02e1  M=0.380 μB ∫|m|=0.504 μB
SCF iter   9: F=-114246.105257 eV  dr2=3.26e-4  M=0.009 μB ∫|m|=0.037 μB
SCF iter  16: F=-114246.105612 eV  dr2=1.90e-9  M=-0.000 μB ∫|m|=0.000 μB
SCF converged after 16 iterations
Magnetization: -0.0000 μB (96.0000 up, 96.0000 down)
Absolute magnetization: 0.0001 μB (∫|ρ↑−ρ↓|, with the PAW one-centre terms)
E sigma→0 (E₀):  -114246.104980 eV

Our DFT code, spin-polarised r²SCAN, polymorph S111, seeded moments: opposed 1 (some lines and columns)
Crystal: 10 atoms, lattice volume = 366.145 Å³
Starting moments: Σ|m| = 10 μB on 10 of 10 sites
SCF iter   1: F=-114232.741020 eV  dr2=1.86e1  M=0.000 μB ∫|m|=0.983 μB
SCF iter   2: F=-114244.302593 eV  dr2=3.21e0  M=0.000 μB ∫|m|=0.840 μB
SCF iter  10: F=-114246.104941 eV  dr2=7.49e-6  M=-0.000 μB ∫|m|=0.113 μB
SCF iter  19: F=-114246.105612 eV  dr2=1.02e-11  M=0.000 μB ∫|m|=0.000 μB
SCF converged after 19 iterations
Magnetization: 0.0000 μB (96.0000 up, 96.0000 down)
Absolute magnetization: 0.0000 μB (∫|ρ↑−ρ↓|, with the PAW one-centre terms)
E sigma→0 (E₀):  -114246.104980 eV

Our DFT code, spin-polarised r²SCAN, polymorph S111, seeded moments: opposed 2 (some lines and columns)
Crystal: 10 atoms, lattice volume = 366.145 Å³
Starting moments: Σ|m| = 10 μB on 10 of 10 sites
SCF iter   1: F=-114232.723125 eV  dr2=1.86e1  M=0.000 μB ∫|m|=0.879 μB
SCF iter   2: F=-114244.329708 eV  dr2=3.18e0  M=0.000 μB ∫|m|=0.724 μB
SCF iter  10: F=-114246.105258 eV  dr2=7.95e-6  M=0.000 μB ∫|m|=0.073 μB
SCF iter  19: F=-114246.105612 eV  dr2=8.20e-12  M=0.000 μB ∫|m|=0.000 μB
SCF converged after 19 iterations
Magnetization: 0.0000 μB (96.0000 up, 96.0000 down)
Absolute magnetization: 0.0001 μB (∫|ρ↑−ρ↓|, with the PAW one-centre terms)
E sigma→0 (E₀):  -114246.104980 eV

Fixed total moments in r²SCAN, polymorph S111
M (μB a cell)  E (eV)         above M = 0 (meV a cell)
0.25           -114246.09504  9.94
0.5            -114246.06466  40.32
1.0            -114245.97185  133.13
2.0            -114245.54314  561.84
4.0            -114244.04272  2062.26

Our DFT code, spin-polarised r²SCAN, polymorph S4, seeded moments: opposed 1 (some lines and columns)
Crystal: 30 atoms, lattice volume = 1109.065 Å³
Starting moments: Σ|m| = 30 μB on 30 of 30 sites
SCF iter   1: F=-342691.661926 eV  dr2=6.48e1  M=-0.156 μB ∫|m|=2.450 μB
SCF iter   2: F=-342717.468876 eV  dr2=2.97e1  M=-0.269 μB ∫|m|=2.230 μB
SCF iter  39: F=-342737.563827 eV  dr2=6.76e-6  M=-0.000 μB ∫|m|=0.112 μB
SCF iter  76: F=-342737.563862 eV  dr2=9.63e-9  M=0.025 μB ∫|m|=0.074 μB
SCF converged after 76 iterations
Magnetization: 0.0255 μB (288.0127 up, 287.9873 down)
Absolute magnetization: 0.0760 μB (∫|ρ↑−ρ↓|, with the PAW one-centre terms)
E sigma→0 (E₀):  -342737.553832 eV

Our DFT code, spin-polarised r²SCAN, polymorph S4, a start without moments: after the fixed-moment scan (some lines and columns)
Crystal: 30 atoms, lattice volume = 1109.065 Å³
SCF iter   1: F=-342718.825337 eV  dr2=3.07e1  M=0.000 μB ∫|m|=0.000 μB
SCF iter   2: F=-342732.133448 eV  dr2=1.02e1  M=0.000 μB ∫|m|=0.000 μB
SCF iter   7: F=-342737.561424 eV  dr2=2.85e-3  M=0.000 μB ∫|m|=0.000 μB
SCF iter  12: F=-342737.563863 eV  dr2=6.11e-7  M=0.000 μB ∫|m|=0.000 μB
SCF converged after 12 iterations
Magnetization: 0.0000 μB (288.0000 up, 288.0000 down)
Absolute magnetization: 0.0000 μB (∫|ρ↑−ρ↓|)
E sigma→0 (E₀):  -342737.553854 eV

Fixed total moments in r²SCAN, polymorph S4. The parallel start kept small moments, so its end isn't the state with M = 0
M (μB a cell)  E (eV)         above that end (meV a cell)
0.75           -342737.55896  -0.24
1.5            -342737.54239  16.33
3.0            -342737.43719  121.53
6.0            -342736.16778  1390.94
12.0           -342731.45892  6099.80

Our DFT code, spin-polarised r²SCAN, polymorph S5, a start without moments: after the fixed-moment scan (some lines and columns)
Crystal: 20 atoms, lattice volume = 741.357 Å³
SCF iter   1: F=-228478.264734 eV  dr2=2.16e1  M=0.000 μB ∫|m|=0.000 μB
SCF iter   2: F=-228483.784357 eV  dr2=1.30e1  M=0.000 μB ∫|m|=0.000 μB
SCF iter   7: F=-228491.558888 eV  dr2=3.26e-3  M=0.000 μB ∫|m|=0.000 μB
SCF iter  13: F=-228491.561042 eV  dr2=9.67e-7  M=0.000 μB ∫|m|=0.000 μB
SCF converged after 13 iterations
Magnetization: 0.0000 μB (192.0000 up, 192.0000 down)
Absolute magnetization: 0.0000 μB (∫|ρ↑−ρ↓|)
E sigma→0 (E₀):  -228491.546357 eV

Fixed total moments in r²SCAN, polymorph S5. The parallel start kept small moments, so its end isn't the state with M = 0
M (μB a cell)  E (eV)         above that end (meV a cell)
0.5            -228491.5671   -1.67
1.0            -228491.56597  -0.55
2.0            -228491.54719  18.24
4.0            -228490.77342  792.00
8.0            -228487.68271  3882.72

Fixed total moments in r²SCAN, polymorph S51. The parallel start kept small moments, so its end isn't the state with M = 0
M (μB a cell)  E (eV)         above that end (meV a cell)
0.75           -342737.23822  -12.73
1.5            -342737.22651  -1.02
3.0            -342737.22547  0.02
6.0            -342735.78741  1438.09
12.0           -342731.20764  6017.85

Our DFT code, spin-polarised r²SCAN, polymorph S6, seeded moments: parallel (some lines and columns)
Crystal: 60 atoms, lattice volume = 2262.735 Å³
Starting moments: Σ|m| = 60 μB on 60 of 60 sites
SCF iter   1: F=-685398.187988 eV  dr2=1.15e2  M=2.021 μB ∫|m|=3.331 μB
SCF iter   2: F=-685458.423717 eV  dr2=3.07e1  M=0.002 μB ∫|m|=1.883 μB
SCF iter  11: F=-685477.060266 eV  dr2=1.41e-3  M=-0.000 μB ∫|m|=0.061 μB
SCF iter  21: F=-685477.056247 eV  dr2=4.56e-10  M=0.000 μB ∫|m|=0.001 μB
SCF converged after 21 iterations
Magnetization: 0.0000 μB (576.0000 up, 576.0000 down)
Absolute magnetization: 0.0007 μB (∫|ρ↑−ρ↓|, with the PAW one-centre terms)
E sigma→0 (E₀):  -685477.056247 eV

Our DFT code, spin-polarised r²SCAN, polymorph S6, seeded moments: opposed 1 (some lines and columns)
Crystal: 60 atoms, lattice volume = 2262.735 Å³
Starting moments: Σ|m| = 60 μB on 60 of 60 sites
SCF iter   1: F=-685401.989873 eV  dr2=1.11e2  M=0.022 μB ∫|m|=4.957 μB
SCF iter   2: F=-685455.312863 eV  dr2=3.40e1  M=-0.000 μB ∫|m|=4.352 μB
SCF iter  13: F=-685477.055797 eV  dr2=5.96e-5  M=0.000 μB ∫|m|=0.209 μB
SCF iter  24: F=-685477.056247 eV  dr2=4.83e-10  M=0.000 μB ∫|m|=0.001 μB
SCF converged after 24 iterations
Magnetization: 0.0000 μB (576.0000 up, 576.0000 down)
Absolute magnetization: 0.0010 μB (∫|ρ↑−ρ↓|, with the PAW one-centre terms)
E sigma→0 (E₀):  -685477.056247 eV

Our DFT code, spin-polarised r²SCAN, polymorph S6, seeded moments: opposed 2 (some lines and columns)
Crystal: 60 atoms, lattice volume = 2262.735 Å³
Starting moments: Σ|m| = 60 μB on 60 of 60 sites
SCF iter   1: F=-685401.030908 eV  dr2=1.12e2  M=-0.269 μB ∫|m|=4.763 μB
SCF iter   2: F=-685448.217157 eV  dr2=4.59e1  M=-0.000 μB ∫|m|=3.830 μB
SCF iter  14: F=-685477.056085 eV  dr2=1.05e-5  M=0.000 μB ∫|m|=0.127 μB
SCF iter  26: F=-685477.056247 eV  dr2=1.45e-10  M=0.000 μB ∫|m|=0.001 μB
SCF converged after 26 iterations
Magnetization: 0.0000 μB (576.0000 up, 576.0000 down)
Absolute magnetization: 0.0007 μB (∫|ρ↑−ρ↓|, with the PAW one-centre terms)
E sigma→0 (E₀):  -685477.056247 eV

Fixed total moments in r²SCAN, polymorph S7. The parallel start kept small moments, so its end isn't the state with M = 0
M (μB a cell)  E (eV)         above that end (meV a cell)
0.25           -114245.64783  -0.14
0.5            -114245.63735  10.33
1.0            -114245.62725  20.44
2.0            -114245.22443  423.25
4.0            -114243.8114   1836.28

Fixed total moments in r²SCAN, polymorph S8. The parallel start kept small moments, so its end isn't the state with M = 0
M (μB a cell)  E (eV)         above that end (meV a cell)
1.5            -685475.31869  -8.17
3.0            -685475.2966   13.93
6.0            -685474.78804  522.48
12.0           -685472.07906  3231.47
24.0           -685462.52156  12788.97

Fixed total moments in r²SCAN, polymorph S9. The parallel start kept small moments, so its end isn't the state with M = 0
M (μB a cell)  E (eV)         above that end (meV a cell)
0.75           -342737.53336  4.56
1.5            -342737.51741  20.51
3.0            -342737.32399  213.93
6.0            -342736.05432  1483.60
12.0           -342731.3911   6146.82
